# Fermi surface and conduction: MnSn4HN3, polymorph S429

The nominal charges in MnSn4HN3 are Mn +2, Sn +2, H -1 and N -3.

The Fermi surface of state S429, which stands for 100% of the polymorph at 300 K (VASP, r²SCAN+U; no spin–orbit coupling; BoltzTraP2; directions are Cartesian; ± is the change on a mesh twice as coarse)
| Quantity at 300 K | Value |
| --- | --- |
| Bands that are partly filled | 8 |
| The widest one's width (eV) | 2.84 |
| States per eV and atom | 0.183 ± 0.018 |
| Mean σ/τ (10¹⁹ S/(m s)) | 36 ± 5 |
| Unscreened plasma energy along (0.00, 1.00, 0.00) (eV) | 0.97 ± 0.07 |
| Unscreened plasma energy along (1.00, 0.00, 0.00) (eV) | 5.1 ± 0.4 |
| Unscreened plasma energy along (0.00, 0.00, 1.00) (eV) | 5.1 ± 0.4 |
| Root mean square speed (10⁶ m/s) | 0.80 |
| Resistivity times free path, for grains side by side (10⁻¹⁶ Ω m²) | 25.7 ± 1.2 |
| Seebeck coefficient with one time between collisions (μV/K) | −4.8 ± 2.8 |

Spins
2 atoms start with a moment (parallel, which needn't be the lowest order), and on the density's mesh the cell ends with 9.70 μB. The moments are kept fully ordered at every temperature. U − J is 2.4 eV on Mn, as fixed by matching HSE06's moment in this compound.

Conditions
The crystal conducts over twenty times worse along (0.00, 1.00, 0.00) than across it, so band transport hardly applies that way. Two bands touch within 0.1 eV of the Fermi level. The Fourier series rounds that crossing, which tends to make the density of states too high and the speeds too low. The open shells' filling and moments are those in which this run settled, from one start. A lower state could change these values by far more than their error bars.

Wall time and hardware
VASP, r²SCAN+U, the density and the bands on the dense mesh, with their sums; 18 atoms; 10952 s on 16 CPUs (AMD EPYC)
